# The study of a defect for S98: K2NaCa6Ta6Tl2CuO24

Its self-consistent runs, the preliminary ones and those for corrections included. Energies and band edges depend on the cutoff and k-points, and different programs and functionals share no zero. A gap that is reported also takes in k-points off these meshes
| Program | Functional | Cutoff (eV) | Cell | Å³/atom | k-points | Energy (eV) | Band edges on its mesh (eV) | Pressure (GPa) | Largest force (eV/Å) |
| --- | --- | --- | --- | --- | --- | --- | --- | --- | --- |
| Our DFT code | r2scan+rvv10 | 500 | K2Na1Tl2Ca6Cu1Ta6O24 | 13.431 | 13 | −118384.20677 | 9.0925 10.6763 | −0.146 | 0.1410 |
| Our DFT code | r2scan+rvv10 | 500 | K2Na1Tl2Ca6Cu1Ta6O24 | 13.433 | 13 | −118384.20935 | 9.0834 10.6796 | −0.008 | 0.0094 |
| Our DFT code | r2scan+rvv10 | 500 | K2Na1Tl2Ca6Cu1Ta6O24 | 13.433 | 42 | −118384.20929 | 9.0942 10.6524 | −0.008 | 0.0092 |
| Our DFT code | r2scan (the frozen core as stored) | 500 | K2Na1Tl2Ca6Cu1Ta6O24 | 13.433 | 13 | −118421.21103 | 9.1084 10.7222 | 1.202 | 0.0538 |
| Our DFT code | r2scan (the frozen core as stored) | 500 | K2Na1Tl2Ca6Cu1Ta6O24 | 13.433 | 42 | −118421.21097 | 9.1188 10.6951 | 1.202 | 0.0538 |
| Our DFT code | r2scan (the frozen core as stored) | 500 | K2Na1Tl2Ca6Cu1Ta6O24 | 13.433 | 42 | −118421.21097 | 9.1188 10.6951 |  |  |
| Our DFT code | hse06 (the frozen core as stored) | 500 | K2Na1Tl2Ca6Cu1Ta6O24 | 13.433 | 6 | −118250.03897 | 8.5224 10.7881 |  |  |
| Our DFT code | r2scan (the frozen core as stored) | 500 | K2Na1Tl2Ca6Cu1Ta6O24 | 13.433 | 23 | −118421.21104 | 9.1085 10.7019 | 1.202 | 0.0538 |
| VASP | r2scan | 420 | K2Na1Tl2Ca6Cu1Ta6O24 | 13.433 | 23 | −729.57725 |  | 0.525 | 0.1667 |
| VASP | r2scan+rvv10 | 420 | K2Na1Tl2Ca6Cu1Ta6O24 | 13.433 | 23 | −720.82316 |  | −0.651 | 0.2105 |
| Our DFT code | r2scan | 500 | K2Na1Tl2Ca6Cu1Ta6O24 | 13.433 | 13 | −118421.17085 | 9.1118 10.7274 | 1.315 | 0.0342 |
| Our DFT code | r2scan | 500 | K2Na1Tl2Ca6Cu1Ta6O24 | 13.433 | 42 | −118421.17080 | 9.1223 10.7003 | 1.315 | 0.0342 |
| Our DFT code | r2scan | 500 | K2Na1Tl2Ca6Cu1Ta6O24 | 13.433 | 13 | −118421.17085 | 9.1118 10.7274 |  |  |
| Our DFT code | r2scan | 500 | K2Na1Tl2Ca6Cu1Ta6O24 | 13.433 | 19 | −118421.17110 | 9.1186 10.7071 |  |  |
| VASP | r2scan+rvv10 | 420 | Ca1 | 43.109 | 56 | −6.74479 |  | −0.135 | 0.0000 |
| VASP | r2scan+rvv10 | 420 | Cu1 | 11.438 | 145 | −10.53634 |  | −1.909 | 0.0000 |
| VASP | r2scan+rvv10 | 420 | K1 | 76.265 | 35 | −5.71510 |  | −0.081 | 0.0000 |
| VASP | r2scan+rvv10 | 420 | Na1 | 37.656 | 56 | −3.27982 |  | −0.263 | 0.0000 |
| VASP | r2scan+rvv10 | 420 | Ta1 | 18.044 | 104 | −48.41503 |  | −0.911 | 0.0000 |
| VASP | r2scan+rvv10 | 420 | Tl2 | 30.055 | 95 | −105.62103 |  | −0.894 | 0.0000 |
| Our DFT code | r2scan+rvv10 (spin) | 500 | Tl4O2 | 23.968 | 14 | −46956.72876 | 7.2320 8.2017 | −1.386 | 0.0200 |
| Our DFT code | r2scan+rvv10 | 500 | Tl4O2 | 22.371 | 14 | −46956.77021 | 8.2646 9.1426 | 0.023 | 0.0313 |
| Our DFT code | r2scan+rvv10 | 500 | Tl4O2 | 22.489 | 14 | −46956.77115 | 8.1461 9.0674 | 0.008 | 0.0018 |
| Our DFT code | r2scan+rvv10 | 500 | Tl4O2 | 22.489 | 33 | −46956.75387 | 8.1604 9.0698 | 0.114 | 0.0276 |
| Our DFT code | r2scan+rvv10 (spin) | 500 | Ca16Ta8O36 | 12.750 | 8 | −129233.88975 | 7.9218 12.4305 | −1.350 | 0.0841 |
| Our DFT code | r2scan+rvv10 | 500 | Ca16Ta8O36 | 12.621 | 6 | −129233.93390 | 8.0507 12.5604 | 0.003 | 0.0081 |
| Our DFT code | r2scan+rvv10 | 500 | Ca16Ta8O36 | 12.621 | 21 | −129233.93459 | 8.0506 12.5604 | 0.003 | 0.0082 |
| Our DFT code | r2scan+rvv10 (spin) | 500 | Tl2Cu4O4 | 15.017 | 18 | −51700.91300 | 10.0087 10.4041 | −1.173 | 0.2303 |
| Our DFT code | r2scan+rvv10 (spin) | 500 | Tl2Cu4O4 | 14.663 | 18 | −51700.94199 | 10.2940 10.7170 | −0.016 | 0.0030 |
| Our DFT code | r2scan+rvv10 (spin) | 500 | Tl2Cu4O4 | 14.663 | 71 | −51700.94278 | 10.2933 10.6872 | −0.024 | 0.0027 |
| Our DFT code | r2scan+rvv10 | 420 | Tl2Cu4O4 | 14.663 | 17 | −51700.43476 |  | −0.151 | 0.1332 |
| Our DFT code | r2scan+rvv10 (spin) | 420 | Tl2Cu4O4 | 14.663 | 17 | −51700.90573 | 10.2952 10.7630 | −0.022 | 0.0025 |
| Our DFT code | r2scan+rvv10 (spin) | 420 | Tl2Cu4O4 | 14.663 | 23 | −51700.87240 | 10.2856 10.7324 | −0.009 | 0.0503 |
| Our DFT code | r2scan+rvv10 (spin) | 420 | Tl4Cu8O8 | 14.663 | 20 | −103401.83387 | 9.9769 10.9142 | −0.083 | 0.0882 |
| Our DFT code | r2scan+rvv10 (spin) | 420 | Tl2Cu4O4 | 14.663 | 26 | −51700.90573 | 10.2951 10.7556 | −0.022 | 0.0024 |
| Our DFT code | r2scan+rvv10 (spin) | 420 | Tl4Cu8O8 | 14.663 | 12 | −103401.80607 | 10.0301 10.7591 | −0.033 | 0.0139 |
| Our DFT code | r2scan+rvv10 (spin) | 420 | Tl4Cu8O8 | 14.663 | 12 | −103401.75490 | 10.0522 10.7368 | −0.029 | 0.0448 |
| Our DFT code | r2scan+rvv10 (spin) | 500 | Tl4Cu8O8 | 14.663 | 44 | −103401.90715 | 9.9785 10.9051 | −0.087 | 0.0893 |
| Our DFT code | r2scan+rvv10 (spin) | 500 | K1Ta1O3 | 12.738 | 14 | −13195.08642 | 8.3306 10.9369 | −1.954 | 0.0000 |
| Our DFT code | r2scan+rvv10 | 500 | K1Ta1O3 | 12.620 | 10 | −13195.08686 | 8.3429 11.0878 | 0.001 | 0.0000 |
| Our DFT code | r2scan+rvv10 | 500 | K1Ta1O3 | 12.620 | 40 | −13195.09121 | 8.4580 11.0903 | −0.004 | 0.0000 |
| Our DFT code | r2scan+rvv10 (spin) | 500 | Na4Ta4O12 | 11.699 | 12 | −52565.23625 | 7.4700 10.7102 | −1.310 | 0.0281 |
| Our DFT code | r2scan+rvv10 | 500 | Na4Ta4O12 | 11.590 | 10 | −52565.24833 | 7.5664 10.8485 | 0.034 | 0.0107 |
| Our DFT code | r2scan+rvv10 | 500 | Na4Ta4O12 | 11.590 | 42 | −52565.24975 | 7.5686 10.8488 | 0.033 | 0.0104 |
| Our DFT code | r2scan+rvv10 (spin) | 500 | Tl20Ta4O20 | 20.645 | 7 | −280252.87916 | 7.2107 8.8064 | −1.561 | 0.1826 |
| Our DFT code | r2scan+rvv10 | 500 | Tl20Ta4O20 | 19.387 | 5 | −280253.19081 | 8.1097 9.5590 | −0.058 | 0.0424 |
| Our DFT code | r2scan+rvv10 | 500 | Tl20Ta4O20 | 19.387 | 18 | −280253.20994 | 8.0553 9.5943 | −0.071 | 0.0442 |
| Our DFT code | r2scan+rvv10 (spin) | 500 | Na12Ta4O16 | 12.094 | 13 | −66756.22607 | 5.6905 10.8867 | −1.143 | 0.0959 |
| Our DFT code | r2scan+rvv10 | 500 | Na12Ta4O16 | 11.942 | 10 | −66756.24560 | 5.8247 11.0504 | 0.005 | 0.0089 |
| Our DFT code | r2scan+rvv10 | 500 | Na12Ta4O16 | 11.942 | 37 | −66756.24576 | 5.8247 11.0363 | 0.005 | 0.0086 |

Its other runs
| Program | Run | Functional | Cutoff or basis | Atoms | k-mesh | Charge | Energy (eV) | Levels round the gap (eV) |
| --- | --- | --- | --- | --- | --- | --- | --- | --- |
| VASP | supercell | pbesol | 300 eV | 84 | one point |  | −675.40433 | 2.761 2.943 4.586 5.664 |
| VASP | supercell | pbesol | 300 eV | 83 | one point | -1 | −668.16344 | 2.729 2.958 4.523 5.617 |
| VASP | supercell | pbesol | 300 eV | 83 | one point | -1 | −668.45813 | 2.700 2.881 4.538 5.617 |
| VASP | supercell | pbesol | 300 eV | 83 | one point | +1 | −673.96473 | 2.183 2.564 2.574 4.441 |
| VASP | supercell | pbesol | 300 eV | 83 | one point | +1 | −673.96141 | 2.182 2.542 2.559 4.444 |
| VASP | supercell | pbesol | 300 eV | 83 | one point | +1 | −672.18924 | 2.746 2.946 4.611 5.331 |
| VASP | supercell | pbesol | 300 eV | 83 | one point |  | −671.40471 | 2.492 2.552 4.460 5.615; 2.408 2.886 2.973 4.509 |
| VASP | supercell | pbesol | 300 eV | 83 | one point |  | −671.40258 | 2.499 2.577 4.462 5.614; 2.399 2.921 2.989 4.508 |
| VASP | supercell | pbesol | 300 eV | 83 | one point |  | −671.40453 | 2.503 2.555 4.457 5.615; 2.408 2.900 2.983 4.506 |
| VASP | supercell | r2scan+rvv10 | 420 eV | 84 | one point |  | −1441.69116 | 2.660 2.824 4.548 5.776 |
| VASP | supercell | r2scan+rvv10 | 420 eV | 83 | one point | -1 | −1429.83257 | 2.590 2.757 4.490 5.723 |
| VASP | supercell | r2scan+rvv10 | 420 eV | 83 | one point | +1 | −1435.06248 | 1.811 2.413 2.422 4.391 |
| VASP | supercell distorted for a carrier | pbesol | 300 eV | 83 | one point | -1 | −667.61942 | 2.881 3.226 4.519 5.564 |
| VASP | supercell distorted for a carrier | pbesol | 300 eV | 83 | one point | -1 | −667.31245 | 2.910 3.628 4.512 5.563 |
| VASP | supercell distorted for a carrier | pbesol | 300 eV | 83 | one point | -1 | −667.31646 | 4.186 4.330 4.597 5.589 |
| VASP | supercell distorted for a carrier | pbesol | 300 eV | 83 | one point | -1 | −667.83248 | 3.512 4.092 4.653 5.617 |
| VASP | supercell distorted for a carrier | r2scan+rvv10 | 420 eV | 83 | one point | -1 | −1429.17282 | 3.512 4.086 4.605 5.732 |
| VASP | supercell distorted for a carrier | r2scan+rvv10 | 420 eV | 83 | one point | -1 | −1429.01751 | 4.016 4.285 4.552 5.733 |
| VASP | supercell | pbesol | 300 eV | 83 | one point | -1 | −668.45238 | 2.773 2.940 4.571 5.616 |
| VASP | supercell | pbesol | 300 eV | 83 | one point | -1 | −668.45880 | 2.725 2.903 4.551 5.617 |
| VASP | supercell | pbesol | 300 eV | 84 | one point |  | −675.40319 | 2.770 2.953 4.588 5.662 |
